# Excerpts of the DFT runs: Na2Li2TiSiF12

Calculated with VASP (r²SCAN+rVV10).

The nominal charges in Na2Li2TiSiF12 are Na +1, Li +1, Ti +4, Si +4 and F -1.

VASP, the last line of OSZICAR for every state that had DFT:
polymorph S40, state S40, 36 atoms: 1 F= -.26855449E+03 E0= -.26855449E+03  d E =-.318752E-43
    E0 / atoms = -268.55449 / 36 = -7.45985 eV
polymorph S40, state S56, 36 atoms: 1 F= -.26849427E+03 E0= -.26849427E+03  d E =-.408539E-24
    E0 / atoms = -268.49427 / 36 = -7.45817 eV
polymorph F1, state F1-1, 36 atoms: 1 F= -.26845094E+03 E0= -.26845094E+03  d E =-.238827E-12
    E0 / atoms = -268.45094 / 36 = -7.45697 eV
polymorph F1, state F1-2, 18 atoms: 1 F= -.13422013E+03 E0= -.13422013E+03  d E =-.279960E-13
    E0 / atoms = -134.22013 / 18 = -7.45667 eV
polymorph F1, state S16, 36 atoms: 1 F= -.26841274E+03 E0= -.26841274E+03  d E =-.125123E-34
    E0 / atoms = -268.41274 / 36 = -7.45591 eV
polymorph F2, state S19, 54 atoms: 1 F= -.40258052E+03 E0= -.40258052E+03  d E =-.822455E-21
    E0 / atoms = -402.58052 / 54 = -7.45519 eV
polymorph S51, state S51, 36 atoms: 1 F= -.26838327E+03 E0= -.26838327E+03  d E =-.307980E-26
    E0 / atoms = -268.38327 / 36 = -7.45509 eV
polymorph F3, state S20, 18 atoms: 1 F= -.13418931E+03 E0= -.13418931E+03  d E =-.259724E-17
    E0 / atoms = -134.18931 / 18 = -7.45496 eV
polymorph S45, state S45, 54 atoms: 1 F= -.40256440E+03 E0= -.40256440E+03  d E =-.604357E-25
    E0 / atoms = -402.56440 / 54 = -7.45490 eV
polymorph S35, state S29, 36 atoms: 1 F= -.26836801E+03 E0= -.26836801E+03  d E =-.145515E-13
    E0 / atoms = -268.36801 / 36 = -7.45467 eV
polymorph S34, state S34, 36 atoms: 1 F= -.26836127E+03 E0= -.26836127E+03  d E =-.456788E-13
    E0 / atoms = -268.36127 / 36 = -7.45448 eV
polymorph S35, state S35, 36 atoms: 1 F= -.26836063E+03 E0= -.26836063E+03  d E =-.273237E-13
    E0 / atoms = -268.36063 / 36 = -7.45446 eV
polymorph F2, state F2-2, 18 atoms: 1 F= -.13418032E+03 E0= -.13418032E+03  d E =-.709060E-28
    E0 / atoms = -134.18032 / 18 = -7.45446 eV
polymorph F3, state F3-3, 18 atoms: 1 F= -.13417784E+03 E0= -.13417784E+03  d E =-.148027E-70
    E0 / atoms = -134.17784 / 18 = -7.45432 eV
polymorph F1, state F1-15, 36 atoms: 1 F= -.26816978E+03 E0= -.26816978E+03  d E =-.493527E-19
    E0 / atoms = -268.16978 / 36 = -7.44916 eV
polymorph S441, state S441, 36 atoms: 1 F= -.26815138E+03 E0= -.26815138E+03  d E =-.128829E-15
    E0 / atoms = -268.15138 / 36 = -7.44865 eV
polymorph S365, state S365, 36 atoms: 1 F= -.26804112E+03 E0= -.26804112E+03  d E =-.144070E-19
    E0 / atoms = -268.04112 / 36 = -7.44559 eV
polymorph S450, state S450, 18 atoms: 1 F= -.13399183E+03 E0= -.13399183E+03  d E =-.101226E-34
    E0 / atoms = -133.99183 / 18 = -7.44399 eV
polymorph F1, state F1-SQS, 36 atoms: 1 F= -.26783972E+03 E0= -.26783972E+03  d E =-.757004E-15
    E0 / atoms = -267.83972 / 36 = -7.43999 eV
polymorph S560, state S560, 18 atoms: 1 F= -.13381832E+03 E0= -.13381832E+03  d E =-.814047E-21
    E0 / atoms = -133.81832 / 18 = -7.43435 eV
polymorph F4, state F4-3, 18 atoms: 1 F= -.13377620E+03 E0= -.13377620E+03  d E =-.153612E-11
    E0 / atoms = -133.77620 / 18 = -7.43201 eV
polymorph F4, state F4-15, 36 atoms: 1 F= -.26710807E+03 E0= -.26710807E+03  d E =-.113019E-17
    E0 / atoms = -267.10807 / 36 = -7.41967 eV
The same for the competing phases that are in no reaction up to 1200 K:
F4LiNa3, 8 atoms: 1 F= -.49266894E+02 E0= -.49266894E+02  d E =-.251939E-30
    E0 / atoms = -49.26689 / 8 = -6.15836 eV
FLi (a lone molecule), 2 atoms: 1 F= -.10228018E+02 E0= -.10228018E+02  d E =-.890294E-32
    E0 / atoms = -10.22802 / 2 = -5.11401 eV
F4Ti (a lone molecule), 5 atoms: 1 F= -.43306523E+02 E0= -.43306523E+02  d E =-.306136E-20
    E0 / atoms = -43.30652 / 5 = -8.66130 eV

VASP's OSZICAR for state S40:
       N       E                     dE             d eps       ncg     rms          rms(c)
DAV:   1    -0.268946430639E+03   -0.26895E+03   -0.48731E+00  7770   0.182E+01    0.451E+00
DAV:   2    -0.268569382027E+03    0.37705E+00   -0.81816E-01  8490   0.109E+01    0.280E+00
DAV:   3    -0.268553903996E+03    0.15478E-01   -0.99838E-02  9840   0.345E+00    0.180E+00
DAV:   4    -0.268556205250E+03   -0.23013E-02   -0.42000E-02  9810   0.150E+00    0.365E-01
DAV:   5    -0.268554180371E+03    0.20249E-02   -0.84878E-03  9165   0.964E-01    0.130E-01
DAV:   6    -0.268554477095E+03   -0.29672E-03   -0.12796E-03  8355   0.179E-01    0.645E-02
DAV:   7    -0.268554485045E+03   -0.79500E-05   -0.78538E-05  8145   0.112E-01
   1 F= -.26855449E+03 E0= -.26855449E+03  d E =-.318752E-43

VASP's OUTCAR for state S40, positions and forces, with the atoms in the order Li Li Li Li F F F F F F F F F F F F F F F F F F F F F F F F Na Na Na Na Si Si Ti Ti:
 POSITION                                       TOTAL-FORCE (eV/Angst)
 -----------------------------------------------------------------------------------
     -2.62601     -6.46323     -3.61504         0.008389      0.011893     -0.007601
     -0.06135     -4.10148     -0.01231         0.008389     -0.011893     -0.007601
     -4.61282     -1.07981     -3.64207        -0.002674      0.014079     -0.003280
     -2.04816     -9.48490     -0.03934        -0.002674     -0.014079     -0.003280
     -4.37541     -5.69775     -3.15807         0.012704     -0.007898     -0.001744
     -1.83747     -4.86696     -6.75823         0.012704      0.007898     -0.001744
     -0.68972     -3.87413     -1.82315        -0.003800     -0.000020      0.021060
     -4.60345     -4.15672     -5.34087         0.001439      0.003291     -0.013040
     -3.25438     -6.69058     -5.42589        -0.003800      0.000020      0.021060
     -2.03879     -6.40800     -1.73813         0.001439     -0.003291     -0.013040
     -4.11522     -1.30828     -5.58326        -0.005825      0.003152      0.016624
     -3.77350     -2.67474     -0.30566         0.011576     -0.009069      0.007107
     -1.23555     -7.88997     -3.90582         0.011576      0.009069      0.007107
     -2.54951     -9.45136     -5.20957         0.004772      0.003645     -0.015897
     -0.91411     -2.11448     -6.85182        -0.014133     -0.011034     -0.001825
     -3.45205     -8.45023     -3.25166        -0.014133      0.011034     -0.001825
     -2.85833     -0.25018     -3.25212        -0.011298     -0.006649     -0.006103
     -0.32038    -10.31453     -6.85228        -0.011298      0.006649     -0.006103
     -4.21260     -5.68580     -0.46954        -0.011816      0.015567      0.002555
     -1.67466     -4.87891     -4.06970        -0.011816     -0.015567      0.002555
     -0.96237     -2.42721     -3.90948        -0.008975      0.008541      0.002486
     -3.50032     -8.13750     -0.30932        -0.008975     -0.008541      0.002486
     -1.14422     -7.57421     -6.85047         0.018524     -0.008820      0.000569
     -3.68217     -2.99050     -3.25031         0.018524      0.008820      0.000569
     -0.63025    -10.17206     -3.99482         0.008117     -0.011226      0.005472
     -3.16820     -0.39265     -0.39466         0.008117      0.011226      0.005472
     -5.08746     -1.11335     -1.60940         0.004772     -0.003645     -0.015897
     -1.55056     -9.25643     -1.98052        -0.005825     -0.003152      0.016624
     -5.09539     -7.54076     -1.85056         0.004013      0.004701     -0.001274
     -2.11882     -2.00171     -1.84171        -0.002362     -0.004451     -0.002770
     -2.55744     -3.02396     -5.45072         0.004013     -0.004701     -0.001274
     -4.68348     -8.56300     -5.44445        -0.002362      0.004451     -0.002770
     -2.05992     -9.37239     -3.58914        -0.004126     -0.002546      0.002463
     -4.62458     -1.19232     -7.19188        -0.004126      0.002546      0.002463
     -2.64559     -6.47788     -7.16415        -0.004526      0.004485     -0.004801
     -0.08093     -4.08683     -3.56141        -0.004526     -0.004485     -0.004801
 -----------------------------------------------------------------------------------
    total drift:                                0.047315      0.000001     -0.035099
